# Local structure and the atoms' vibrations: MoXeO3, polymorph S63

The nominal charges in MoXeO3 are Mo +4, Xe +2 and O -2.

Local structure and the atoms' vibrations of polymorph S63: near contacts, from the learned potential's harmonic phonons
| Pair | Contacts in the primitive cell | Mean length (Å) | Static variance (Å²) | Thermal σ² at 20 K (Å²) | At 300 K | Range of lengths (Å) | Range of σ² at 300 K |
| --- | --- | --- | --- | --- | --- | --- | --- |
| Mo–O from 1.67 Å | 16 | 1.702 | 0.0010 | 0.0013 | 0.0014 | 1.670 to 1.734 | 0.0012 to 0.0015 |
| Mo–O from 1.94 Å | 16 | 1.943 | 0.0000 | 0.0021 | 0.0028 | 1.942 to 1.945 | 0.0028 to 0.0028 |
| Xe–O from 3.42 Å | 20 | 3.604 | 0.0164 | 0.0117 | 0.1048 | 3.418 to 3.818 | 0.0560 to 0.1842 |
| Xe–O from 4.02 Å | 4 | 4.058 | 0.0011 | 0.0166 | 0.1711 | 4.024 to 4.091 | 0.1626 to 0.1797 |
| Xe–Xe | 26 | 4.261 | 0.0181 | 0.0111 | 0.1249 | 4.065 to 4.496 | 0.0614 to 0.2194 |

The atoms' vibrations in S63, where β is the reduced partition function ratio for a nominal isotope one unit heavier than the element's mean mass
| Element | Kinetic energy at 300 K (meV) | Mean force constant (N/m) | 1000 ln β per mass unit at 300 K | At 600 K |
| --- | --- | --- | --- | --- |
| O | 56.91 | 282 | 41.25 | 11.90 |
| Mo | 47.49 | 790 | 3.47 | 0.98 |
| Xe | 38.86 | 8 | 0.02 | 0.01 |

Limits and warnings
The motion is harmonic, so the peaks are symmetric. These values have no error bar of their own. In a shaken cell the potential's harmonic forces are 0.99 times r²SCAN+rVV10's, and σ² goes as the inverse square root of that ratio when cold and as its inverse when hot.
For these phonons DFT's structure of S63 was relaxed afresh in the learned potential, which changed it by −0.1% in volume and up to 0.75 Å in an atom's place. The phonons are those of the result, which can differ from the search's structure too.
With the force constants interpolated between the supercell's own wave vectors, S63 has imaginary modes down to 0.08i THz, which are left out of any sum that meets them. At q = (0, −1/8, −1/8) in the conventional cell's reciprocal axes, interpolation gives 0.08i THz, and a supercell that holds that wave vector gives 0.11 THz. So that mode is an artefact of the interpolation.
In S63 47% of the rms force at 600 K isn't harmonic, so its values at that temperature and above are rough.
For Xe in S63 42% of the rms force isn't harmonic at 100 K, so that element's motion is rough from there.
No separate long-range electric term is added to the phonons, so the splitting of longitudinal from transverse optical modes is missing at Γ and rough near it.
The list of Mo–O contacts stops at a gap after 1.945 Å. The next, at 2.217 Å, is still a close one, so the count doesn't give the coordination number.
A shell ends at the widest gap in its distances that begins within 1.35 times the shortest. For loose contacts a small change of structure can move that end far, so their counts and means can't be compared between polymorphs. The Xe–O contacts stop at 4.091 Å, and the next is at 4.540 Å. The Xe–Xe contacts stop at 4.496 Å, and the next is at 5.388 Å.

Wall time and hardware
The phonons, the pair distributions and the neutron spectra together, in the learned potential, for S63 (40 atoms in the cell): 39 s on one H100 and 20 CPU cores, both shared with up to five other calculations.
